# Thermal conductivity of the lattice: Fe3Si4Se12F, polymorph S4

The DFT runs are in VASP (r²SCAN+rVV10).

The nominal charges in Fe3Si4Se12F are Fe +3, Si +4, Se -2 and F -1.

Thermal conductivity of the lattice of polymorph S4, from three-phonon and isotope scattering in the learned potential (phono3py, relaxation times, with the terms between branches)
| T (K) | Mean over directions (W/(m K)) | Share from coherence between branches |
| --- | --- | --- |
| 100 | 7.44 | 1% |
| 200 | 4.24 | 3% |
| 300 | 3.04 | 5% |
| 600 | 1.71 | 10% |
| 900 | 1.24 | 15% |

At 300 K, in W/(m K)
| Mean | Error bar | Along a | Along b | Along c | Mean with 30 nm grains |
| --- | --- | --- | --- | --- | --- |
| 3.0 | ±1.1 | 8.24 | 0.621 | 0.250 | 1.95 |

Sources of the error bar of S4, added in quadrature
| Source | Arithmetic | Change (W/(m K)) |
| --- | --- | --- |
| Mesh, carried on to an endless one | (3.037 − 2.730)/(∛(405/132) − 1) | 0.678 |
| Range of the constants | 3.135 − 2.730 | 0.405 |
| The potential against DFT, in the particle part | 2.899 × (0.86²/1.00^3.5 − 1) | −0.755 |
| The potential against DFT, in the coherence | 0.139 × (1/√1.00 − 1) | 0.000 |

Diffusivity κ/C and effusivity √(κC) of S4, from the mean conductivity and the harmonic heat capacity
| T (K) | κ (W/(m K)) | C (MJ/(m³ K)) | Diffusivity (mm²/s) | Effusivity (W √s/(m² K)) |
| --- | --- | --- | --- | --- |
| 100 | 7.44 | 1.02 | 7.28 | 2760 |
| 300 | 3.04 | 1.58 | 1.93 | 2190 |
| 600 | 1.71 | 1.70 | 1.00 | 1710 |

The modes of S4 at 300 K, with medians weighted by the heat carried as particles
| Median frequency (THz) | Speed (km/s) | Lifetime (ps) | Mean free path (nm) |
| --- | --- | --- | --- |
| 2.1 | 2.22 | 8.1 | 20 |

Anharmonicity of S4
| T (K) | Width ÷ frequency, capped at 100%, mean by heat capacity | Heat capacity in overdamped modes | Anharmonic share of the rms force |
| --- | --- | --- | --- |
| 100 | 0.5% | 0.0% | 18% |
| 300 | 1.6% | 0.0% | 28% |
| 600 | 3.1% | 0.0% | 37% |

The potential's forces over r²SCAN+rVV10's (with parallel spins, and U = 2.60 eV on Fe, from the calculation of U), in a shaken cell of S4
| Part | Ratio | Rms miss |
| --- | --- | --- |
| Harmonic | 1.00 | 11% |
| Anharmonic | 0.86 | 38% |

Limits and warnings
The bar is the mean's alone, and covers the mesh and the range of the third-order constants, and the potential's difference from DFT. It doesn't cover the harmonic supercell's size, four-phonon scattering, the shift of frequencies with temperature or defects, which may matter more.
The formula for the coherence counts beating within one layer, chain or molecular unit as flow, even where no force joins that unit to the next. So it can overstate the conductivity across weak bonds, and with it the mean, which the bar doesn't cover.
In S4 a coarser mesh changes the value at 300 K by −10%, so it isn't converged to better than that.
This is the lattice's part alone. If it is a metal, as in the DFT that relaxed it, the electrons carry heat too and scatter the phonons, and both are left out.
The potential has no spins, so magnetic order, its heat capacity and its coupling to the lattice are left out.
For F in S4 46% of the rms force isn't harmonic at 300 K, so that element's motion is rough from there.
No separate long-range electric term is added to the phonons, so the splitting of longitudinal from transverse optical modes is missing at Γ and rough near it.
In the test of the potential in S4, DFT's energies don't match its forces, so a run probably ended in another electronic state, or hadn't settled. The force ratios there, and the bars that use them, are rough.
The values are for a perfect crystal, and assume that the phase survives at each temperature.

Wall time and hardware
The test of anharmonicity, the third-order constants and phono3py's three runs, in the learned potential, for S4 (20 atoms in the cell): 542 s on one H100 and 20 CPU cores, both shared with up to five other calculations.
Three self-consistent points with forces in r²SCAN+rVV10 (VASP, without symmetry), for S4 (20 atoms in the cell): 404 min on 16 CPU cores.


